# A molecule's splitting by DFT for F1-1: USb3Ir2

Its self-consistent runs, the preliminary ones and those for corrections included. Energies and band edges depend on the program, functional, cutoff and k-points. A gap that is reported also takes in k-points off these meshes. Identical rows are listed once. This build of our DFT code has its own zero of energy, so its totals and levels can't be compared with an earlier build's, and its gaps can differ too
| Program | Functional | Cutoff (eV) | Cell | Å³/atom | k-points | Energy (eV) | Band edges on its mesh (eV) | Pressure (GPa) | Largest force (eV/Å) |
| --- | --- | --- | --- | --- | --- | --- | --- | --- | --- |
| Our DFT code | r2scan (spin) | 500 | U4Ir8Sb12 | 21.881 | 13 | −194.15770 |  | 1.304 | 0.1525 |
| Our DFT code | r2scan (spin) | 500 | U4Ir8Sb12 | 22.162 | 42 | −194.19929 |  | −0.000 | 0.0004 |
| Our DFT code | r2scan (spin) | 500 | U4Ir8Sb12 | 22.162 | 82 | −194.19528 |  | −0.004 | 0.0068 |
| Our DFT code | r2scan (spin) | 500 | U4Sb12Ir8 | 67.739 | 10 | −182.59552 |  | −1.159 | 1.0241 |
| Our DFT code | r2scan (spin) | 500 | U4Sb12Ir8 | 67.739 | 10 | −182.81679 |  | −0.973 | 0.7479 |
| Our DFT code | r2scan (spin) | 500 | U4Sb12Ir8 | 67.739 | 10 | −183.09790 |  | −0.829 | 0.8269 |
| Our DFT code | r2scan (spin) | 500 | O2 | 975.000 | 1 | −11.46318 | −7.4182 −3.9736 | 0.000 | 0.0008 |
| Our DFT code | r2scan (spin) | 500 | U4Sb12Ir8 | 67.739 | 5 | −182.79099 |  | −0.971 | 0.8242 |
| Our DFT code | r2scan (spin) | 500 | U4Sb12Ir8 | 67.739 | 5 | −183.07457 | −3.8852 −3.8749 | −0.825 | 0.8229 |
| Our DFT code | r2scan (spin) | 500 | U4Sb12Ir8 | 67.739 | 13 | −183.09443 |  | −0.827 | 0.8283 |
